# Local structure and the atoms' vibrations: Fe5Pd4O2F14, polymorph S326

The nominal charges in Fe5Pd4O2F14 are Fe +2, Pd +2, O -2 and F -1.

Local structure and the atoms' vibrations of polymorph S326: near contacts, from the learned potential's harmonic phonons
| Pair | Contacts in the primitive cell | Mean length (Å) | Static variance (Å²) | Thermal σ² at 20 K (Å²) | At 300 K | Range of lengths (Å) | Range of σ² at 300 K |
| --- | --- | --- | --- | --- | --- | --- | --- |
| Fe–O | 4 | 1.958 | 0.0002 | 0.0028 | 0.0042 | 1.940 to 1.981 | 0.0038 to 0.0044 |
| Pd–O | 12 | 2.007 | 0.0005 | 0.0025 | 0.0033 | 1.968 to 2.059 | 0.0028 to 0.0045 |
| Fe–F | 56 | 1.949 | 0.0027 | 0.0029 | 0.0043 | 1.883 to 2.174 | 0.0031 to 0.0131 |
| Pd–F | 2 | 2.081 | 0.0031 | 0.0029 | 0.0046 | 2.025 to 2.137 | 0.0033 to 0.0059 |

The atoms' vibrations in S326, where β is the reduced partition function ratio for a nominal isotope one unit heavier than the element's mean mass
| Element | Kinetic energy at 300 K (meV) | Mean force constant (N/m) | 1000 ln β per mass unit at 300 K | At 600 K |
| --- | --- | --- | --- | --- |
| O | 55.98 | 242 | 39.15 | 10.56 |
| F | 46.79 | 130 | 15.50 | 4.09 |
| Fe | 45.15 | 299 | 4.34 | 1.13 |
| Pd | 41.04 | 199 | 0.82 | 0.21 |

Limits and warnings
The motion is harmonic, so the peaks are symmetric. These values have no error bar of their own.
For these phonons DFT's structure of S326 was relaxed afresh in the learned potential, which changed it by 0.6% in volume and up to 0.33 Å in an atom's place. The phonons are those of the result, which can differ from the search's structure too.
The potential has no spins, so magnetic order, its heat capacity and its coupling to the lattice are left out.
No separate long-range electric term is added to the phonons, so the splitting of longitudinal from transverse optical modes is missing at Γ and rough near it.

Wall time and hardware
The phonons, the pair distributions and the neutron spectra together, in the learned potential, for S326 (50 atoms in the cell): 80 s on one H100 and 20 CPU cores, both shared with up to five other calculations.
